# The study of a defect in HSE06 for S24: Zn4HI7

Its self-consistent runs, the preliminary ones and those for corrections included. Energies and band edges depend on the cutoff and k-points, and different programs and functionals share no zero. A gap that is reported also takes in k-points off these meshes
| Program | Functional | Cutoff (eV) | Cell | Å³/atom | k-points | Energy (eV) | Band edges on its mesh (eV) | Pressure (GPa) | Largest force (eV/Å) |
| --- | --- | --- | --- | --- | --- | --- | --- | --- | --- |
| Our DFT code | r2scan+rvv10 | 500 | Zn8H2I14 | 35.831 | 7 | −132004.96786 | 3.2025 6.6894 | −0.130 | 0.0225 |
| Our DFT code | r2scan+rvv10 | 500 | Zn8H2I14 | 35.595 | 7 | −132004.97118 | 3.2829 6.7879 | 0.000 | 0.0004 |
| Our DFT code | r2scan+rvv10 | 500 | Zn8H2I14 | 35.595 | 18 | −132004.97297 | 3.2828 6.7879 | −0.001 | 0.0009 |
| Our DFT code | r2scan (the frozen core as stored) | 500 | Zn8H2I14 | 35.595 | 7 | −132044.06330 | 3.2932 6.8318 | 0.636 | 0.0137 |
| Our DFT code | r2scan (the frozen core as stored) | 500 | Zn8H2I14 | 35.595 | 18 | −132044.06499 | 3.2931 6.8318 | 0.635 | 0.0137 |
| Our DFT code | r2scan (the frozen core as stored) | 500 | Zn8H2I14 | 35.595 | 18 | −132044.06499 | 3.2931 6.8318 |  |  |
| Our DFT code | hse06 (the frozen core as stored) | 500 | Zn8H2I14 | 35.595 | 3 | −131843.71431 | 2.9218 7.0415 |  |  |
| Our DFT code | r2scan (the frozen core as stored) | 500 | Zn8H2I14 | 35.595 | 12 | −132044.06488 | 3.2931 6.8318 | 0.635 | 0.0137 |
| VASP | r2scan | 330 | Zn8H2I14 | 35.595 | 12 | −436.26134 |  | 0.542 | 0.0225 |
| VASP | r2scan+rvv10 | 330 | Zn8H2I14 | 35.595 | 12 | −429.59310 |  | −0.000 | 0.0285 |
| Our DFT code | r2scan | 500 | Zn8H2I14 | 35.595 | 7 | −132044.07862 | 3.2940 6.8339 | 0.637 | 0.0135 |
| Our DFT code | r2scan | 500 | Zn8H2I14 | 35.595 | 18 | −132044.08031 | 3.2939 6.8338 | 0.636 | 0.0137 |
| Our DFT code | r2scan | 500 | Zn8H2I14 | 35.595 | 7 | −132044.07862 | 3.2940 6.8339 |  |  |
| Our DFT code | r2scan | 500 | Zn8H2I14 | 35.595 | 10 | −132044.07862 | 3.2940 6.8338 |  |  |

Its other runs
| Program | Run | Functional | Cutoff or basis | Atoms | k-mesh | Charge | Energy (eV) | Levels round the gap (eV) |
| --- | --- | --- | --- | --- | --- | --- | --- | --- |
| VASP | supercell | pbesol | 300 eV | 48 | one point |  | −109.85828 | 0.544 0.693 3.921 3.992 |
| VASP | supercell | pbesol | 300 eV | 47 | one point | +1 | −108.46962 | 0.452 0.485 3.306 3.615 |
| VASP | supercell | pbesol | 300 eV | 47 | one point | +1 | −108.33377 | 0.397 0.525 3.408 3.645 |
| VASP | supercell | pbesol | 300 eV | 47 | one point | +1 | −108.31410 | 0.422 0.556 3.506 3.704 |
| VASP | supercell | pbesol | 300 eV | 47 | one point | -1 | −104.19458 | 0.689 1.269 3.617 3.747 |
| VASP | supercell | pbesol | 300 eV | 47 | one point | -1 | −104.19212 | 0.684 1.245 3.615 3.742 |
| VASP | supercell | pbesol | 300 eV | 47 | one point | -1 | −104.19304 | 0.688 1.266 3.618 3.742 |
| VASP | supercell | pbesol | 300 eV | 47 | one point | -1 | −103.37837 | 0.861 1.573 3.575 3.728 |
| VASP | supercell | pbesol | 300 eV | 47 | one point |  | −105.25100 | 0.492 3.054 3.622 3.654; 0.466 0.510 3.304 3.650 |
| VASP | supercell | pbesol | 300 eV | 47 | one point |  | −105.55688 | 0.444 1.073 3.646 3.763; 0.387 0.458 1.607 3.684 |
| VASP | supercell | pbesol | 300 eV | 47 | one point |  | −105.21778 | 0.463 3.203 3.555 3.660; 0.441 0.471 3.341 3.629 |
| VASP | supercell | r2scan+rvv10 | 330 eV | 48 | one point |  | −859.12525 | 0.333 0.482 4.203 4.279 |
| VASP | supercell | r2scan+rvv10 | 330 eV | 47 | one point | +1 | −834.75716 | 0.248 0.270 3.607 3.863 |
| VASP | supercell | r2scan+rvv10 | 330 eV | 47 | one point | -1 | −830.62856 | 0.483 1.096 3.874 4.041 |
| VASP | supercell | r2scan+rvv10 | 330 eV | 47 | one point |  | −831.94836 | 0.223 0.790 3.926 4.034; 0.174 0.240 1.789 3.973 |
| VASP | supercell | pbesol | 300 eV | 48 | one point |  | −109.85164 | 0.552 0.696 3.927 3.992 |
| VASP | supercell | hse06 | 330 eV | 47 | one point | +1 | −121.57105 | −0.150 −0.126 3.869 4.161 |
| VASP | supercell | hse06 | 330 eV | 48 | one point |  | −123.36460 | −0.061 0.087 4.484 4.573 |
| VASP | supercell | hse06 | 330 eV | 47 | one point |  | −118.63848 | −0.172 0.577 4.196 4.324; −0.221 −0.154 2.007 4.262 |
| VASP | supercell | hse06 | 330 eV | 47 | one point | -1 | −117.28105 | 0.104 0.892 4.162 4.309 |
